# Self-consistent phonons for S3: TlPd2Cl5

Its self-consistent runs, the preliminary ones and those for corrections included. Energies and band edges depend on the cutoff and k-points, and different programs and functionals share no zero. A gap that is reported also takes in k-points off these meshes
| Program | Functional | Cutoff (eV) | Cell | Å³/atom | k-points | Energy (eV) | Band edges on its mesh (eV) | Pressure (GPa) | Largest force (eV/Å) |
| --- | --- | --- | --- | --- | --- | --- | --- | --- | --- |
| Our DFT code | r2scan+rvv10 | 500 | Tl2Pd4Cl10 | 23.811 | 18 | −61688.45669 | 5.4531 6.5808 | 0.016 | 0.0285 |
| Our DFT code | r2scan+rvv10 | 500 | Tl2Pd4Cl10 | 23.782 | 18 | −61688.45722 | 5.4642 6.5903 | 0.000 | 0.0004 |
| Our DFT code | r2scan+rvv10 | 500 | Tl2Pd4Cl10 | 23.782 | 61 | −61688.45729 | 5.4513 6.5390 | 0.000 | 0.0005 |
| Our DFT code | r2scan+rvv10 | 500 | Tl2Pd4Cl10 | 23.782 | 20 | −61688.45723 | 5.4645 6.5451 | 0.001 | 0.0005 |
| Our DFT code | r2scan+rvv10 | 500 | Tl4Pd8Cl20 | 25.232 | 10 | −123373.44720 | 4.8747 5.6781 | 0.350 | 3.5627 |
| Our DFT code | r2scan+rvv10 | 500 | Tl4Pd8Cl20 | 25.232 | 10 | −123374.22751 | 4.7298 5.6735 | 0.080 | 2.5130 |
| Our DFT code | r2scan+rvv10 | 500 | Tl4Pd8Cl20 | 25.232 | 10 | −123374.38472 | 4.8796 5.7320 | −0.312 | 2.2214 |
| Our DFT code | r2scan+rvv10 | 500 | Tl4Pd8Cl20 | 25.232 | 10 | −123373.21935 | 5.0161 5.4823 | −0.172 | 2.9660 |
| Our DFT code | r2scan+rvv10 | 500 | Tl4Pd8Cl20 | 25.232 | 10 | −123374.43536 | 4.9032 5.6289 | −0.434 | 3.2883 |
| Our DFT code | r2scan+rvv10 | 500 | Tl4Pd8Cl20 | 25.232 | 10 | −123374.40031 | 4.6950 5.6382 | −1.123 | 2.0525 |
| Our DFT code | r2scan+rvv10 | 500 | Tl4Pd8Cl20 | 25.232 | 10 | −123374.22523 | 4.7912 5.6573 | −0.075 | 2.1898 |
| Our DFT code | r2scan+rvv10 | 500 | Tl4Pd8Cl20 | 25.232 | 10 | −123373.87310 | 4.7490 5.5913 | −0.287 | 3.0672 |
| Our DFT code | r2scan+rvv10 | 500 | Tl4Pd8Cl20 | 25.232 | 10 | −123373.98987 | 4.7401 5.6428 | −1.363 | 3.6374 |
| Our DFT code | r2scan+rvv10 | 500 | Tl4Pd8Cl20 | 25.232 | 10 | −123373.78115 | 4.6959 5.6472 | −0.344 | 3.3789 |
| Our DFT code | r2scan+rvv10 | 500 | Tl4Pd8Cl20 | 25.232 | 10 | −123374.11338 | 4.8177 5.5935 | −0.825 | 2.4073 |
| Our DFT code | r2scan+rvv10 | 500 | Tl4Pd8Cl20 | 25.232 | 10 | −123373.64765 | 5.0927 5.6215 | −0.922 | 2.7674 |
| Our DFT code | r2scan+rvv10 | 500 | Tl4Pd8Cl20 | 25.232 | 10 | −123374.52483 | 4.8524 5.7039 | −0.982 | 2.7756 |
| Our DFT code | r2scan+rvv10 | 500 | Tl4Pd8Cl20 | 25.232 | 10 | −123374.31751 | 4.8112 5.7537 | 0.061 | 3.3231 |
